# The filling of voids for F3-1: Ru5W3O20

Its self-consistent runs, the preliminary ones and those for corrections included. Energies and band edges depend on the cutoff and k-points, and different programs and functionals share no zero
| Program | Functional | Cutoff (eV) | Cell | Å³/atom | k-points | Energy (eV) | Pressure (GPa) | Largest force (eV/Å) |
| --- | --- | --- | --- | --- | --- | --- | --- | --- |
| VASP | r2scan+rvv10 (spin) | 500 | Ru5W3O20Li1 | 10.638 | 9 | −452.09104 |  | 0.8746 |
| VASP | r2scan+rvv10 (spin) | 600 | Ru5W3O20Li1 | 10.636 | 26 | −452.26903 | −0.006 | 0.0100 |
| VASP | r2scan+rvv10 (spin) | 600 | Ru5W3O20Li1 | 10.636 | 33 | −452.26835 | 0.002 | 0.0092 |
| VASP | r2scan+rvv10 | 500 | Ru5W3O20Li1 | 10.636 | 20 | −451.74087 |  | 0.7102 |
| VASP | r2scan+rvv10 (spin) | 500 | Ru5W3O20Li1 | 10.636 | 20 | −452.17915 |  | 0.0148 |
| VASP | r2scan+rvv10 (spin) | 500 | Ru5W3O20Li1 | 10.636 | 20 | −452.06064 |  | 0.4487 |
| VASP | r2scan+rvv10 (spin) | 500 | Ru5W3O20Li1 | 10.636 | 20 | −452.06064 |  | 0.4486 |
| VASP | r2scan+rvv10 (spin) | 500 | Ru5W3O20Li1 | 10.636 | 20 | −452.17916 |  | 0.0161 |
| VASP | r2scan+rvv10 (spin) | 500 | Ru5W3O20Li1 | 10.636 | 20 | −451.85231 |  | 0.8255 |
| VASP | r2scan+rvv10 (spin) | 500 | Ru5W3O20Li1 | 10.636 | 20 | −452.17916 |  | 0.0153 |
| VASP | r2scan+rvv10 (spin) | 600 | Ru5W3O20Li1 | 10.636 | 47 | −452.26865 | −0.004 | 0.0081 |
| VASP | r2scan+rvv10 (spin) | 600 | Ru5W3O20Li1 | 10.641 | 26 | −452.21299 | −0.031 | 0.0033 |
| VASP | r2scan+rvv10 (spin) | 600 | Ru5W3O20Li1 | 10.622 | 26 | −452.03514 | −0.052 | 0.0070 |
| VASP | r2scan+rvv10 (spin) | 600 | Ru5W3O20Li1 | 10.641 | 47 | −452.21279 | −0.041 | 0.0054 |
| VASP | r2scan+rvv10 (spin) | 600 | Ru5W3O20Li1 | 10.622 | 47 | −452.03635 | −0.052 | 0.0267 |
| VASP | r2scan+rvv10 (spin) | 500 | Ru5W3O20Li1 | 10.636 | 9 | −452.12433 |  | 0.3138 |
| VASP | r2scan+rvv10 (spin) | 600 | Ru5W3O20Li1 | 10.636 | 26 | −452.26911 | 0.002 | 0.0101 |
| VASP | r2scan+rvv10 (spin) | 600 | Ru5W3O20Li1 | 10.636 | 47 | −452.26900 | −0.000 | 0.0081 |
| VASP | r2scan+rvv10 (spin) | 500 | Ru4O10 | 10.544 | 13 | −171.80389 |  | 0.5710 |
| VASP | r2scan+rvv10 | 600 | Ru4O10 | 10.347 | 18 | −171.86504 | 0.039 | 0.0217 |
| VASP | r2scan+rvv10 (spin) | 500 | Ru4O10 | 10.347 | 31 | −171.81022 |  | 0.0680 |
| VASP | r2scan+rvv10 | 500 | Ru4O10 | 10.347 | 31 | −171.80957 |  | 0.0681 |
| VASP | r2scan+rvv10 (spin) | 500 | Ru4O10 | 10.347 | 31 | −172.20051 |  | 0.1795 |
| VASP | r2scan+rvv10 (spin) | 500 | Ru4O10 | 10.347 | 31 | −171.80950 |  | 0.0686 |
| VASP | r2scan+rvv10 (spin) | 500 | Ru4O10 | 10.347 | 31 | −171.90402 |  | 0.4392 |
| VASP | r2scan+rvv10 (spin) | 500 | Ru8O20 | 10.347 | 18 | −343.92293 |  | 0.3123 |
| VASP | r2scan+rvv10 (spin) | 600 | Ru4O10 | 10.450 | 18 | −172.28283 | 0.110 | 0.0060 |
| VASP | r2scan+rvv10 (spin) | 600 | Ru4O10 | 10.450 | 104 | −172.28425 | 0.040 | 0.0164 |
| VASP | r2scan+rvv10 (spin) | 500 | Ru2O4 | 10.396 | 15 | −80.16348 |  | 0.1386 |
| VASP | r2scan+rvv10 | 600 | Ru2O4 | 10.327 | 24 | −80.19025 | −0.016 | 0.0177 |
| VASP | r2scan+rvv10 (spin) | 500 | Ru2O4 | 10.327 | 33 | −80.16431 |  | 0.0301 |
| VASP | r2scan+rvv10 | 500 | Ru2O4 | 10.327 | 33 | −80.16432 |  | 0.0307 |
| VASP | r2scan+rvv10 (spin) | 500 | Ru2O4 | 10.327 | 33 | −80.23112 |  | 0.1119 |
| VASP | r2scan+rvv10 (spin) | 500 | Ru4O8 | 10.327 | 18 | −160.34612 |  | 0.3556 |
| VASP | r2scan+rvv10 (spin) | 500 | Ru4O8 | 10.327 | 32 | −160.32042 |  | 0.1980 |
| VASP | r2scan+rvv10 (spin) | 500 | Ru4O8 | 10.327 | 17 | −160.34830 |  | 0.3839 |
| VASP | r2scan+rvv10 (spin) | 600 | Ru4O8 | 10.333 | 13 | −160.41010 | 0.024 | 0.0029 |
| VASP | r2scan+rvv10 (spin) | 600 | Ru4O8 | 10.324 | 13 | −160.40806 | −0.024 | 0.0008 |
| VASP | r2scan+rvv10 (spin) | 600 | Ru2O4 | 10.422 | 24 | −80.24957 | 0.023 | 0.0257 |
| VASP | r2scan+rvv10 (spin) | 600 | Ru2O4 | 10.422 | 84 | −80.25477 | −0.007 | 0.0274 |
| VASP | r2scan+rvv10 (spin) | 500 | W8O24 | 13.453 | 10 | −637.95511 |  | 0.4422 |
| VASP | r2scan+rvv10 | 600 | W8O24 | 12.763 | 6 | −638.16627 | −0.045 | 0.0142 |
| VASP | r2scan+rvv10 | 600 | W8O24 | 12.763 | 26 | −638.22360 | −0.052 | 0.0675 |
| VASP | r2scan+rvv10 (spin) | 500 | Li4W4O14 | 12.769 | 13 | −361.86144 |  | 0.4334 |
| VASP | r2scan+rvv10 | 600 | Li4W4O14 | 12.139 | 7 | −362.43282 | −0.025 | 0.0228 |
| VASP | r2scan+rvv10 | 600 | Li4W4O14 | 12.139 | 50 | −362.43260 | −0.070 | 0.0228 |
| VASP | r2scan+rvv10 (spin) | 600 | Ru5W3O20Li1 | 10.636 | 47 | −452.26865 | −0.004 | 0.0080 |
